# The study of a defect in HSE06 for S1: Se4Si3Cl4

Its self-consistent runs, the preliminary ones and those for corrections included. Energies and band edges depend on the cutoff and k-points, and different programs and functionals share no zero. A gap that is reported also takes in k-points off these meshes
| Program | Functional | Cutoff (eV) | Cell | Å³/atom | k-points | Energy (eV) | Band edges on its mesh (eV) | Pressure (GPa) | Largest force (eV/Å) |
| --- | --- | --- | --- | --- | --- | --- | --- | --- | --- |
| Our DFT code | r2scan+rvv10 | 500 | Si6Se8Cl8 | 27.720 | 10 | −56329.35491 | 3.1159 6.1272 | −0.001 | 0.0488 |
| Our DFT code | r2scan+rvv10 | 500 | Si6Se8Cl8 | 27.531 | 10 | −56329.36023 | 3.1891 6.1422 | 0.000 | 0.0002 |
| Our DFT code | r2scan+rvv10 | 500 | Si6Se8Cl8 | 27.531 | 31 | −56329.36104 | 3.2138 6.1412 | −0.000 | 0.0010 |
| Our DFT code | r2scan (the frozen core as stored) | 500 | Si6Se8Cl8 | 27.531 | 10 | −56348.08408 | 3.1997 6.1721 | 0.523 | 0.0667 |
| Our DFT code | r2scan (the frozen core as stored) | 500 | Si6Se8Cl8 | 27.531 | 31 | −56348.08484 | 3.2240 6.1709 | 0.522 | 0.0666 |
| Our DFT code | r2scan (the frozen core as stored) | 500 | Si6Se8Cl8 | 27.531 | 31 | −56348.08484 | 3.2240 6.1709 |  |  |
| Our DFT code | hse06 (the frozen core as stored) | 500 | Si6Se8Cl8 | 27.531 | 6 | −56241.74473 | 2.8222 6.3837 |  |  |
| Our DFT code | r2scan (the frozen core as stored) | 500 | Si6Se8Cl8 | 27.531 | 20 | −56348.08472 | 3.2043 6.2333 | 0.522 | 0.0666 |
| VASP | r2scan | 330 | Si6Se8Cl8 | 27.531 | 20 | −235.82722 |  | 0.450 | 0.0953 |
| VASP | r2scan+rvv10 | 330 | Si6Se8Cl8 | 27.531 | 20 | −232.19145 |  | −0.082 | 0.0455 |
| Our DFT code | r2scan | 500 | Si6Se8Cl8 | 27.531 | 10 | −56348.09668 | 3.2038 6.1804 | 0.592 | 0.0490 |
| Our DFT code | r2scan | 500 | Si6Se8Cl8 | 27.531 | 31 | −56348.09744 | 3.2280 6.1793 | 0.591 | 0.0483 |
| Our DFT code | r2scan | 500 | Si6Se8Cl8 | 27.531 | 10 | −56348.09668 | 3.2038 6.1804 |  |  |

Its other runs
| Program | Run | Functional | Cutoff or basis | Atoms | k-mesh | Charge | Energy (eV) | Levels round the gap (eV) |
| --- | --- | --- | --- | --- | --- | --- | --- | --- |
| VASP | supercell | pbesol | 300 eV | 66 | one point |  | −294.97430 | 1.365 1.390 4.087 4.244 |
| VASP | supercell | pbesol | 300 eV | 66 | one point | -1 | −292.36873 | 2.297 2.395 3.957 4.100 |
| VASP | supercell | pbesol | 300 eV | 66 | one point | -1 | −292.38965 | 2.255 2.281 3.980 4.119 |
| VASP | supercell | pbesol | 300 eV | 66 | one point | -1 | −292.47385 | 2.118 2.253 3.994 4.134 |
| VASP | supercell | pbesol | 300 eV | 66 | one point | +1 | −296.39257 | 1.310 1.371 2.404 3.825 |
| VASP | supercell | pbesol | 300 eV | 66 | one point | +1 | −296.32524 | 1.310 1.366 2.671 3.875 |
| VASP | supercell | pbesol | 300 eV | 66 | one point | +1 | −296.32542 | 1.311 1.369 2.690 3.862 |
| VASP | supercell | pbesol | 300 eV | 66 | one point | -1 | −292.47342 | 2.101 2.242 4.003 4.139 |
| VASP | supercell | pbesol | 300 eV | 66 | one point |  | −294.48270 | 1.396 1.481 4.030 4.138; 1.313 1.493 1.972 4.042 |
| VASP | supercell | pbesol | 300 eV | 66 | one point |  | −294.48196 | 1.392 1.515 4.038 4.144; 1.318 1.483 2.008 4.051 |
| VASP | supercell | pbesol | 300 eV | 66 | one point |  | −294.48323 | 1.398 1.497 4.034 4.144; 1.319 1.492 1.987 4.046 |
| VASP | supercell | r2scan+rvv10 | 330 eV | 66 | one point |  | −696.53460 | 1.112 1.131 4.254 4.455 |
| VASP | supercell | r2scan+rvv10 | 330 eV | 66 | one point | -1 | −700.41836 | 2.070 2.197 4.147 4.299 |
| VASP | supercell | r2scan+rvv10 | 330 eV | 66 | one point | +1 | −703.82365 | 1.052 1.113 2.274 3.995 |
| VASP | supercell | r2scan+rvv10 | 330 eV | 66 | one point |  | −702.33283 | 1.088 1.101 4.226 4.378; 1.078 1.163 1.901 4.235 |
| VASP | supercell | pbesol | 300 eV | 66 | one point |  | −294.96837 | 1.367 1.391 4.084 4.241 |
| VASP | supercell | hse06 | 330 eV | 66 | one point | +1 | −341.74282 | 0.693 0.758 2.565 4.261 |
| VASP | supercell | hse06 | 330 eV | 66 | one point |  | −340.82879 | 0.744 0.769 4.537 4.715 |
| VASP | supercell | hse06 | 330 eV | 66 | one point |  | −340.16651 | 0.725 0.737 4.512 4.644; 0.721 0.765 2.185 4.524 |
| VASP | supercell | hse06 | 330 eV | 66 | one point | -1 | −338.22115 | 1.729 1.857 4.426 4.556 |
